# The study of a defect for S1: ZnSb12O19

Its self-consistent runs, the preliminary ones and those for corrections included. Energies and band edges depend on the program, functional, cutoff and k-points. A gap that is reported also takes in k-points off these meshes. Identical rows are listed once. VASP's pressures are less well converged than its energies
| Program | Functional | Cutoff (eV) | Cell | Å³/atom | k-points | Energy (eV) | Band edges on its mesh (eV) | Pressure (GPa) | Largest force (eV/Å) |
| --- | --- | --- | --- | --- | --- | --- | --- | --- | --- |
| Our DFT code | r2scan+rvv10 | 500 | Zn2Sb24O38 | 16.831 | 7 | −184165.92221 | 6.9575 9.8748 | −0.552 | 0.1358 |
| Our DFT code | r2scan+rvv10 | 500 | Zn2Sb24O38 | 16.768 | 7 | −184165.93376 | 7.0127 9.9368 | −0.000 | 0.0044 |
| Our DFT code | r2scan+rvv10 | 500 | Zn2Sb24O38 | 16.768 | 23 | −184165.93378 | 7.0170 9.9386 | −0.000 | 0.0043 |
| Our DFT code | r2scan (the frozen core as stored) | 500 | Zn2Sb24O38 | 16.768 | 7 | −184225.54245 | 7.0291 9.9975 | 1.070 | 0.0550 |
| Our DFT code | r2scan (the frozen core as stored) | 500 | Zn2Sb24O38 | 16.768 | 23 | −184225.54248 | 7.0333 9.9983 | 1.070 | 0.0550 |
| Our DFT code | r2scan (the frozen core as stored) | 500 | Zn2Sb24O38 | 16.768 | 23 | −184225.54248 | 7.0333 9.9983 |  |  |
| Our DFT code | hse06 (the frozen core as stored) | 500 | Zn2Sb24O38 | 16.768 | 4 | −183904.69237 | 6.5994 10.2507 |  |  |
| Our DFT code | r2scan (the frozen core as stored) | 500 | Zn2Sb24O38 | 16.768 | 10 | −184225.54242 | 7.0291 9.9841 | 1.070 | 0.0551 |
| VASP | r2scan | 420 | Zn2Sb24O38 | 16.768 | 10 | −952.58873 |  | −0.761 | 0.1094 |
| VASP | r2scan+rvv10 | 420 | Zn2Sb24O38 | 16.768 | 10 | −940.96966 |  | −1.633 | 0.1736 |
| Our DFT code | r2scan | 500 | Zn2Sb24O38 | 16.768 | 7 | −184225.59279 | 7.0296 9.9970 | 1.066 | 0.0565 |
| Our DFT code | r2scan | 500 | Zn2Sb24O38 | 16.768 | 23 | −184225.59281 | 7.0339 9.9977 | 1.066 | 0.0565 |
| Our DFT code | r2scan | 500 | Zn2Sb24O38 | 16.768 | 7 | −184225.59279 | 7.0296 9.9970 |  |  |
| Our DFT code | r2scan | 500 | Zn2Sb24O38 | 16.768 | 10 | −184225.59266 | 7.0296 9.9977 |  |  |
| VASP | r2scan+rvv10 | 420 | Sb2 | 31.584 | 111 | −51.07742 |  | −0.519 | 0.0882 |
| VASP | r2scan+rvv10 | 420 | Zn2 | 14.347 | 150 | −17.13515 |  | −1.587 | 0.0000 |
| Our DFT code | r2scan+rvv10 (spin) | 500 | Sb8O12 | 16.799 | 12 | −58793.94120 | 7.6064 10.0882 | −1.236 | 0.1124 |
| Our DFT code | r2scan+rvv10 | 500 | Sb8O12 | 16.382 | 8 | −58793.97132 | 8.0032 10.3389 | −0.057 | 0.0185 |
| Our DFT code | r2scan+rvv10 | 500 | Sb8O12 | 16.382 | 33 | −58793.97208 | 8.0032 10.3389 | −0.057 | 0.0184 |
| Our DFT code | r2scan+rvv10 (spin) | 500 | Zn4Sb8O16 | 15.572 | 8 | −74368.33448 | 6.9737 9.8959 | −1.464 | 0.1405 |
| Our DFT code | r2scan+rvv10 | 500 | Zn4Sb8O16 | 15.195 | 7 | −74368.39158 | 7.2924 10.2157 | −0.000 | 0.0048 |
| Our DFT code | r2scan+rvv10 | 500 | Zn4Sb8O16 | 15.195 | 24 | −74368.39133 | 7.3063 10.2158 | 0.001 | 0.0049 |
| Our DFT code | r2scan+rvv10 (spin) | 500 | Zn2Sb4O12 | 11.356 | 12 | −39455.54497 | 8.6211 10.2061 | −2.337 | 0.1082 |
| Our DFT code | r2scan+rvv10 | 500 | Zn2Sb4O12 | 11.230 | 9 | −39455.56281 | 8.7808 10.5000 | −0.014 | 0.0187 |
| Our DFT code | r2scan+rvv10 | 500 | Zn2Sb4O12 | 11.230 | 30 | −39455.56396 | 8.8108 10.4999 | −0.005 | 0.0188 |

Its other runs
| Program | Run | Functional | Cutoff or basis | Atoms | k-mesh | Charge | Energy (eV) | Levels round the gap (eV) |
| --- | --- | --- | --- | --- | --- | --- | --- | --- |
| VASP | supercell | pbesol | 300 eV | 64 | one point |  | −394.42604 | 4.328 4.414 7.088 7.224 |
| VASP | supercell | pbesol | 300 eV | 63 | one point | +2 | −396.94137 | 4.302 4.373 6.400 6.968 |
| VASP | supercell | pbesol | 300 eV | 63 | one point | +2 | −397.54926 | 4.273 4.405 6.838 7.055 |
| VASP | supercell | pbesol | 300 eV | 63 | one point | +2 | −398.45472 | 4.212 4.259 6.994 7.102 |
| VASP | supercell | pbesol | 300 eV | 63 | one point |  | −386.04486 | 4.350 5.257 6.946 7.134 |
| VASP | supercell | pbesol | 300 eV | 63 | one point |  | −386.04380 | 4.346 5.248 6.947 7.135 |
| VASP | supercell | pbesol | 300 eV | 63 | one point |  | −386.04455 | 4.347 5.254 6.949 7.138 |
| VASP | supercell | pbesol | 300 eV | 63 | one point |  | −385.02937 | 4.299 6.228 6.906 7.065 |
| VASP | supercell | pbesol | 300 eV | 63 | one point | +1 | −391.60334 | 4.269 6.682 7.025 7.099; 4.220 4.285 6.968 7.068 |
| VASP | supercell | pbesol | 300 eV | 63 | one point | +1 | −391.48518 | 4.331 5.242 6.976 7.181; 4.265 4.350 5.819 6.996 |
| VASP | supercell | pbesol | 300 eV | 63 | one point | +1 | −391.59631 | 4.267 6.681 7.026 7.104; 4.220 4.281 6.969 7.074 |
| VASP | supercell | r2scan+rvv10 | 420 eV | 64 | one point |  | −940.96349 | 3.947 4.040 7.109 7.298 |
| VASP | supercell | r2scan+rvv10 | 420 eV | 63 | one point | +2 | −943.75093 | 3.856 3.929 7.051 7.179 |
| VASP | supercell | r2scan+rvv10 | 420 eV | 63 | one point |  | −931.61543 | 3.972 4.965 6.976 7.234 |
| VASP | supercell | r2scan+rvv10 | 420 eV | 63 | one point | +1 | −936.90313 | 3.979 4.814 7.011 7.272; 3.887 3.996 5.858 7.028 |
| VASP | supercell distorted for a carrier | pbesol | 300 eV | 63 | one point | +2 | −397.70839 | 4.241 4.268 6.269 7.045 |
| VASP | supercell distorted for a carrier | pbesol | 300 eV | 63 | one point | +2 | −397.77513 | 4.259 4.337 6.166 7.035 |
| VASP | supercell distorted for a carrier | r2scan+rvv10 | 420 eV | 63 | one point | +2 | −942.98629 | 3.896 4.023 6.070 7.090 |
| VASP | supercell distorted for a carrier | r2scan+rvv10 | 420 eV | 63 | one point | +2 | −942.77199 | 3.906 3.947 5.938 7.065 |
| VASP | supercell | pbesol | 300 eV | 63 | one point | +2 | −398.45354 | 4.206 4.262 6.995 7.095 |
| VASP | supercell | pbesol | 300 eV | 63 | one point | +2 | −398.45692 | 4.212 4.256 7.000 7.087 |
| VASP | supercell | pbesol | 300 eV | 64 | one point |  | −394.42080 | 4.327 4.415 7.077 7.222 |
